# A search under pressure: SrNb5Pt3

DFT here is VASP in r²SCAN+rVV10.

S1 at 5 GPa, as DFT relaxed it:
Pma2; a 4.631, b 4.763, c 29.382, α 90.0, β 90.0, γ 90.0
Sr 2c 0.250 0.250 0.322
Sr 2c 0.250 0.250 0.453
Nb 2c 0.250 0.275 0.092
Nb 2c 0.250 0.312 0.992
Nb 2c 0.250 0.755 0.145
Nb 2c 0.250 0.250 0.199
Nb 2c 0.250 0.757 0.840
Nb 2c 0.250 0.248 0.577
Nb 2c 0.250 0.267 0.683
Nb 2c 0.250 0.267 0.788
Nb 2c 0.250 0.276 0.892
Nb 2c 0.250 0.754 0.631
Pt 2c 0.250 0.813 0.040
Pt 2c 0.250 0.749 0.246
Pt 2c 0.250 0.751 0.388
Pt 2c 0.250 0.813 0.944
Pt 2c 0.250 0.747 0.529
Pt 2c 0.250 0.793 0.735
Sr has 14 neighbours at 3.01–3.84 Å; Nb has 10 to 14 neighbours at 2.68–3.64 Å; Pt has 8 to 10 neighbours at 2.68–3.29 Å. Neighbours are counted within a cut-off that scales with the two atoms' radii, so others at like distances can be left out.

VASP's OSZICAR for S1 at 5 GPa, and the stress from its OUTCAR, to which the script adds a correction for the finite basis (the Pulay stress):
       N       E                     dE             d eps       ncg     rms          rms(c)
DAV:   1     0.659439137806E+04    0.65944E+04   -0.36090E+05 10167   0.209E+03
DAV:   2    -0.770998356822E+03   -0.73654E+04   -0.71841E+04 13323   0.912E+02
DAV:   3    -0.156349703222E+04   -0.79250E+03   -0.76704E+03 15852   0.258E+02
DAV:   4    -0.161076212247E+04   -0.47265E+02   -0.44572E+02 15276   0.591E+01
DAV:   5    -0.161507129354E+04   -0.43092E+01   -0.41175E+01 15951   0.150E+01
DAV:   6    -0.161559272613E+04   -0.52143E+00   -0.50185E+00 15987   0.376E+00    0.603E+02
DAV:   7    -0.123684003228E+04    0.37875E+03   -0.11040E+02 13008   0.264E+01    0.398E+02
DAV:   8    -0.124586649817E+04   -0.90265E+01   -0.82295E+01 14043   0.240E+01    0.315E+02
DAV:   9    -0.122657941903E+04    0.19287E+02   -0.84222E+01 13206   0.205E+01    0.233E+02
DAV:  10    -0.123687011893E+04   -0.10291E+02   -0.12064E+02 13404   0.273E+01    0.586E+01
DAV:  11    -0.123641975560E+04    0.45036E+00   -0.19141E+01 13242   0.120E+01    0.654E+01
DAV:  12    -0.123557650922E+04    0.84325E+00   -0.75022E+00 14736   0.533E+00    0.874E+01
DAV:  13    -0.123053177350E+04    0.50447E+01   -0.10611E+01 14013   0.583E+00    0.754E+01
DAV:  14    -0.122908532736E+04    0.14464E+01   -0.21268E+00 13638   0.358E+00    0.676E+01
DAV:  15    -0.122736533861E+04    0.17200E+01   -0.27086E+00 13782   0.351E+00    0.581E+01
DAV:  16    -0.122575383886E+04    0.16115E+01   -0.92787E+00 13845   0.662E+00    0.568E+01
DAV:  17    -0.122541310696E+04    0.34073E+00   -0.11437E+00 13395   0.347E+00    0.470E+01
DAV:  18    -0.122504140298E+04    0.37170E+00   -0.84221E-01 14781   0.219E+00    0.350E+01
DAV:  19    -0.122494664715E+04    0.94756E-01   -0.75701E-01 15159   0.213E+00    0.304E+01
DAV:  20    -0.122492397842E+04    0.22669E-01   -0.65166E-01 13629   0.206E+00    0.133E+01
DAV:  21    -0.122492397137E+04    0.70585E-05   -0.16357E-01 13836   0.905E-01    0.109E+01
DAV:  22    -0.122489489487E+04    0.29076E-01   -0.14920E-01 15240   0.945E-01    0.856E+00
DAV:  23    -0.122487603674E+04    0.18858E-01   -0.35767E-02 13746   0.584E-01    0.411E+00
DAV:  24    -0.122486779548E+04    0.82413E-02   -0.36106E-02 14151   0.404E-01    0.238E+00
DAV:  25    -0.122486757558E+04    0.21990E-03   -0.36358E-03 13278   0.182E-01    0.167E+00
DAV:  26    -0.122486698892E+04    0.58666E-03   -0.21504E-03 13917   0.103E-01    0.114E+00
DAV:  27    -0.122486633966E+04    0.64926E-03   -0.29174E-03 13647   0.158E-01    0.703E-01
DAV:  28    -0.122486640930E+04   -0.69642E-04   -0.15579E-03 14916   0.917E-02    0.498E-01
DAV:  29    -0.122486626060E+04    0.14870E-03   -0.52480E-04 13251   0.615E-02    0.297E-01
DAV:  30    -0.122486616049E+04    0.10011E-03   -0.14929E-04 12126   0.402E-02    0.286E-01
DAV:  31    -0.122486609563E+04    0.64860E-04   -0.19731E-04 12207   0.378E-02    0.274E-01
DAV:  32    -0.122486608167E+04    0.13963E-04   -0.18114E-04 13629   0.322E-02    0.196E-01
DAV:  33    -0.122486606930E+04    0.12367E-04   -0.64148E-05  9903   0.218E-02    0.125E-01
DAV:  34    -0.122486606533E+04    0.39670E-05   -0.25373E-05  7248   0.172E-02
   1 F= -.12248661E+04 E0= -.12248043E+04  d E =-.123462E+00
  in kB      41.82472    39.86972    40.78895     0.00000     0.00000     0.00000
  external pressure =       40.83 kB  Pullay stress =        0.00 kB

S3 at 5 GPa, as DFT relaxed it:
Pm; a 6.464, b 3.345, c 30.117, α 90.0, β 96.2, γ 90.0
Sr 1b 0.410 0.500 0.326
Sr 1b 0.475 0.500 0.456
Sr 1b 0.909 0.500 0.325
Sr 1b 0.975 0.500 0.457
Nb 1a 0.517 0.000 0.041
Nb 1b 0.298 0.500 0.096
Nb 1b 0.742 0.500 0.991
Nb 1a 0.571 0.000 0.149
Nb 1b 0.347 0.500 0.203
Nb 1a 0.911 0.000 0.829
Nb 1a 0.966 0.000 0.938
Nb 1b 0.536 0.500 0.579
Nb 1b 0.590 0.500 0.687
Nb 1b 0.692 0.500 0.886
Nb 1a 0.813 0.000 0.632
Nb 1b 0.791 0.500 0.096
Nb 1b 0.242 0.500 0.991
Nb 1a 0.071 0.000 0.148
Nb 1b 0.849 0.500 0.203
Nb 1a 0.412 0.000 0.830
Nb 1b 0.036 0.500 0.578
Nb 1b 0.090 0.500 0.687
Nb 1b 0.187 0.500 0.886
Nb 1a 0.313 0.000 0.632
Pt 1a 0.620 0.000 0.250
Pt 1a 0.698 0.000 0.391
Pt 1b 0.638 0.500 0.786
Pt 1a 0.760 0.000 0.531
Pt 1a 0.863 0.000 0.732
Pt 1a 0.018 0.000 0.044
Pt 1a 0.123 0.000 0.250
Pt 1a 0.186 0.000 0.391
Pt 1a 0.465 0.000 0.936
Pt 1b 0.142 0.500 0.786
Pt 1a 0.265 0.000 0.531
Pt 1a 0.363 0.000 0.732
Sr has 12 or 13 neighbours at 3.04–3.88 Å; Nb has 9 to 14 neighbours at 2.66–3.69 Å; Pt has 8 to 12 neighbours at 2.66–3.25 Å.

VASP's OSZICAR for S3 at 5 GPa, and the stress from its OUTCAR, to which the script adds a correction for the finite basis (the Pulay stress):
       N       E                     dE             d eps       ncg     rms          rms(c)
DAV:   1     0.663895018532E+04    0.66390E+04   -0.36005E+05 11270   0.209E+03
DAV:   2    -0.784058326379E+03   -0.74230E+04   -0.72409E+04 15280   0.918E+02
DAV:   3    -0.156442882834E+04   -0.78037E+03   -0.75521E+03 17870   0.259E+02
DAV:   4    -0.161176461436E+04   -0.47336E+02   -0.44572E+02 17190   0.587E+01
DAV:   5    -0.161610497205E+04   -0.43404E+01   -0.41388E+01 18020   0.150E+01
DAV:   6    -0.161663746749E+04   -0.53250E+00   -0.51117E+00 17900   0.375E+00    0.600E+02
DAV:   7    -0.123870520432E+04    0.37793E+03   -0.11124E+02 15240   0.294E+01    0.398E+02
DAV:   8    -0.126589739702E+04   -0.27192E+02   -0.12395E+02 15860   0.305E+01    0.314E+02
DAV:   9    -0.122706563549E+04    0.38832E+02   -0.11453E+02 15130   0.244E+01    0.248E+02
DAV:  10    -0.124161067546E+04   -0.14545E+02   -0.11633E+02 15090   0.248E+01    0.865E+01
DAV:  11    -0.123505885475E+04    0.65518E+01   -0.61738E+01 13960   0.176E+01    0.578E+01
DAV:  12    -0.123523897714E+04   -0.18012E+00   -0.23332E+01 14870   0.961E+00    0.783E+01
DAV:  13    -0.123222979507E+04    0.30092E+01   -0.66540E+00 15450   0.518E+00    0.865E+01
DAV:  14    -0.123129257978E+04    0.93722E+00   -0.13998E+00 16230   0.260E+00    0.855E+01
DAV:  15    -0.122953292064E+04    0.17597E+01   -0.86562E-01 15690   0.227E+00    0.745E+01
DAV:  16    -0.122561408451E+04    0.39188E+01   -0.11475E+01 15300   0.775E+00    0.475E+01
DAV:  17    -0.122571382968E+04   -0.99745E-01   -0.14191E+00 17630   0.276E+00    0.536E+01
DAV:  18    -0.122543458473E+04    0.27924E+00   -0.21341E-01 16010   0.132E+00    0.433E+01
DAV:  19    -0.122492684592E+04    0.50774E+00   -0.18621E+00 17080   0.368E+00    0.222E+01
DAV:  20    -0.122497597776E+04   -0.49132E-01   -0.32798E-01 15160   0.155E+00    0.222E+01
DAV:  21    -0.122497271988E+04    0.32579E-02   -0.60326E-02 16190   0.591E-01    0.167E+01
DAV:  22    -0.122495526944E+04    0.17450E-01   -0.28203E-02 17430   0.442E-01    0.149E+01
DAV:  23    -0.122493764388E+04    0.17626E-01   -0.14958E-01 15730   0.999E-01    0.420E+00
DAV:  24    -0.122493710009E+04    0.54379E-03   -0.20866E-02 16500   0.402E-01    0.365E+00
DAV:  25    -0.122493515976E+04    0.19403E-02   -0.16234E-03 16620   0.131E-01    0.332E+00
DAV:  26    -0.122492750868E+04    0.76511E-02   -0.16740E-02 16270   0.340E-01    0.255E+00
DAV:  27    -0.122492649036E+04    0.10183E-02   -0.95264E-03 17160   0.209E-01    0.328E+00
DAV:  28    -0.122492610899E+04    0.38138E-03   -0.26377E-03 15770   0.140E-01    0.262E+00
DAV:  29    -0.122492588513E+04    0.22386E-03   -0.14067E-03 16720   0.884E-02    0.155E+00
DAV:  30    -0.122492578893E+04    0.96200E-04   -0.77702E-04 16400   0.782E-02    0.137E+00
DAV:  31    -0.122492570820E+04    0.80725E-04   -0.55898E-04 15650   0.652E-02    0.765E-01
DAV:  32    -0.122492570939E+04   -0.11819E-05   -0.19984E-04 15480   0.375E-02    0.667E-01
DAV:  33    -0.122492568499E+04    0.24393E-04   -0.44110E-05 10270   0.205E-02    0.533E-01
DAV:  34    -0.122492565768E+04    0.27318E-04   -0.12803E-04 12600   0.238E-02    0.433E-01
DAV:  35    -0.122492566016E+04   -0.24813E-05   -0.73458E-05 11420   0.236E-02
   1 F= -.12249257E+04 E0= -.12248678E+04  d E =-.115803E+00
  in kB      41.94998    41.82976    42.12555     0.00000     0.00000    -0.00475
  external pressure =       41.97 kB  Pullay stress =        0.00 kB

S2 at 5 GPa, as DFT relaxed it:
P1; a 6.365, b 6.615, c 15.625, α 83.9, β 84.2, γ 90.0
Sr 0.774 0.277 0.890
Sr 0.279 0.278 0.890
Sr 0.777 0.777 0.891
Sr 0.276 0.777 0.890
Nb 0.121 0.114 0.543
Nb 0.837 0.336 0.648
Nb 0.221 0.216 0.134
Nb 0.940 0.442 0.235
Nb 0.178 0.167 0.329
Nb 0.606 0.114 0.543
Nb 0.336 0.339 0.654
Nb 0.711 0.216 0.133
Nb 0.655 0.167 0.329
Nb 0.389 0.389 0.440
Nb 0.112 0.615 0.538
Nb 0.837 0.839 0.647
Nb 0.210 0.718 0.125
Nb 0.940 0.940 0.235
Nb 0.150 0.665 0.340
Nb 0.617 0.615 0.538
Nb 0.335 0.834 0.653
Nb 0.726 0.718 0.125
Nb 0.678 0.665 0.340
Nb 0.389 0.890 0.440
Pt 0.061 0.064 0.741
Pt 0.990 0.475 0.036
Pt 0.889 0.359 0.441
Pt 0.566 0.062 0.741
Pt 0.489 0.493 0.038
Pt 0.440 0.477 0.236
Pt 0.056 0.565 0.741
Pt 0.991 0.006 0.036
Pt 0.889 0.920 0.441
Pt 0.571 0.567 0.741
Pt 0.489 0.987 0.038
Pt 0.440 0.905 0.236
Sr has 12 neighbours at 3.15–3.31 Å; Nb has 9 to 14 neighbours at 2.67–3.66 Å; Pt has 8 to 13 neighbours at 2.67–3.29 Å.

VASP's OSZICAR for S2 at 5 GPa, and the stress from its OUTCAR, to which the script adds a correction for the finite basis (the Pulay stress):
       N       E                     dE             d eps       ncg     rms          rms(c)
DAV:   1    -0.169582151393E+04   -0.16958E+04   -0.88253E+02 26384   0.113E+02    0.114E+02
DAV:   2    -0.329387378512E+04   -0.15981E+04   -0.22440E+04 25344   0.167E+02    0.527E+02
DAV:   3    -0.188158599802E+04    0.14123E+04   -0.27726E+03 23280   0.156E+02    0.280E+02
DAV:   4    -0.115647480273E+04    0.72511E+03   -0.22046E+03 24192   0.715E+01    0.140E+02
DAV:   5    -0.127162995105E+04   -0.11516E+03   -0.14741E+03 24144   0.663E+01    0.117E+02
DAV:   6    -0.126937467055E+04    0.22553E+01   -0.17472E+02 23696   0.279E+01    0.902E+01
DAV:   7    -0.125838395737E+04    0.10991E+02   -0.69335E+01 23552   0.212E+01    0.799E+01
DAV:   8    -0.123109782553E+04    0.27286E+02   -0.61947E+01 24464   0.180E+01    0.501E+01
DAV:   9    -0.122900588415E+04    0.20919E+01   -0.25198E+01 24384   0.142E+01    0.421E+01
DAV:  10    -0.122845410733E+04    0.55178E+00   -0.50286E+00 22800   0.560E+00    0.417E+01
DAV:  11    -0.122865787348E+04   -0.20377E+00   -0.12993E+00 23784   0.364E+00    0.499E+01
DAV:  12    -0.122624396807E+04    0.24139E+01   -0.10902E+01 25376   0.916E+00    0.263E+01
DAV:  13    -0.122872712688E+04   -0.24832E+01   -0.68467E+00 24560   0.692E+00    0.275E+01
DAV:  14    -0.122672966907E+04    0.19975E+01   -0.15779E+00 20544   0.367E+00    0.262E+01
DAV:  15    -0.122634033835E+04    0.38933E+00   -0.59206E-01 23680   0.171E+00    0.226E+01
DAV:  16    -0.122608602301E+04    0.25432E+00   -0.17658E-01 24288   0.118E+00    0.184E+01
DAV:  17    -0.122522035162E+04    0.86567E+00   -0.10723E+00 24824   0.282E+00    0.111E+01
DAV:  18    -0.122523228687E+04   -0.11935E-01   -0.26905E-01 21936   0.124E+00    0.798E+00
DAV:  19    -0.122518985704E+04    0.42430E-01   -0.34627E-02 25312   0.410E-01    0.699E+00
DAV:  20    -0.122515971088E+04    0.30146E-01   -0.17890E-02 24888   0.328E-01    0.624E+00
DAV:  21    -0.122511018045E+04    0.49530E-01   -0.10201E-01 25016   0.894E-01    0.599E+00
DAV:  22    -0.122510076599E+04    0.94145E-02   -0.54149E-02 24408   0.653E-01    0.407E+00
DAV:  23    -0.122508968337E+04    0.11083E-01   -0.17225E-02 22904   0.436E-01    0.323E+00
DAV:  24    -0.122507181611E+04    0.17867E-01   -0.22248E-02 25776   0.450E-01    0.195E+00
DAV:  25    -0.122506611013E+04    0.57060E-02   -0.22661E-02 25560   0.406E-01    0.119E+00
DAV:  26    -0.122506684894E+04   -0.73881E-03   -0.49392E-03 21880   0.171E-01    0.919E-01
DAV:  27    -0.122506675872E+04    0.90225E-04   -0.90570E-04 24304   0.793E-02    0.754E-01
DAV:  28    -0.122506630465E+04    0.45407E-03   -0.13010E-03 24200   0.107E-01    0.512E-01
DAV:  29    -0.122506638019E+04   -0.75545E-04   -0.71778E-04 23952   0.678E-02    0.376E-01
DAV:  30    -0.122506652822E+04   -0.14803E-03   -0.33382E-04 23192   0.562E-02    0.362E-01
DAV:  31    -0.122506644791E+04    0.80311E-04   -0.15939E-04 18048   0.421E-02    0.374E-01
DAV:  32    -0.122506630651E+04    0.14140E-03   -0.11098E-04 18144   0.367E-02    0.275E-01
DAV:  33    -0.122506627496E+04    0.31545E-04   -0.87963E-05 17112   0.214E-02    0.195E-01
DAV:  34    -0.122506628304E+04   -0.80750E-05   -0.12636E-05 10224   0.138E-02
   1 F= -.12250663E+04 E0= -.12250114E+04  d E =-.109735E+00
  in kB      40.92386    43.02110    44.93634     0.00271     0.01921     0.00997
  external pressure =       42.96 kB  Pullay stress =        0.00 kB

NbPt at 5 GPa, as DFT relaxed it:
Pmma; a 13.782, b 2.768, c 4.956, α 90.0, β 90.0, γ 90.0
Nb 2e 0.250 0.000 0.993
Nb 4i 0.582 0.000 0.346
Pt 2f 0.250 0.500 0.494
Pt 4j 0.584 0.500 0.844
Nb has 12 neighbours at 2.73–2.86 Å; Pt has 12 neighbours at 2.77–2.84 Å.

VASP's OSZICAR for NbPt at 5 GPa, and the stress from its OUTCAR, to which the script adds a correction for the finite basis (the Pulay stress):
       N       E                     dE             d eps       ncg     rms          rms(c)
DAV:   1    -0.474373291982E+03   -0.47437E+03   -0.14203E+01 19312   0.208E+01    0.489E+01
DAV:   2    -0.476635630333E+03   -0.22623E+01   -0.39855E+01 19560   0.256E+01    0.237E+01
DAV:   3    -0.476756111308E+03   -0.12048E+00   -0.78998E+01 20608   0.340E+01    0.174E+01
DAV:   4    -0.469938585414E+03    0.68175E+01   -0.18380E+01 18756   0.164E+01    0.603E+00
DAV:   5    -0.470543972830E+03   -0.60539E+00   -0.21651E+00 17984   0.625E+00    0.546E+00
DAV:   6    -0.470562881600E+03   -0.18909E-01   -0.15040E-01 19280   0.179E+00    0.497E+00
DAV:   7    -0.470554422906E+03    0.84587E-02   -0.22211E-02 19472   0.769E-01    0.405E+00
DAV:   8    -0.470537882194E+03    0.16541E-01   -0.39229E-02 18192   0.983E-01    0.272E+00
DAV:   9    -0.470532698127E+03    0.51841E-02   -0.50387E-02 17944   0.103E+00    0.422E+00
DAV:  10    -0.470532690025E+03    0.81014E-05   -0.42931E-03 17200   0.351E-01    0.336E+00
DAV:  11    -0.470532301352E+03    0.38867E-03   -0.42676E-04 21336   0.857E-02    0.302E+00
DAV:  12    -0.470531280940E+03    0.10204E-02   -0.18947E-03 19592   0.254E-01    0.116E+00
DAV:  13    -0.470531471672E+03   -0.19073E-03   -0.32782E-03 20152   0.295E-01    0.120E+00
DAV:  14    -0.470531328090E+03    0.14358E-03   -0.82695E-04 18896   0.182E-01    0.648E-01
DAV:  15    -0.470531300884E+03    0.27205E-04   -0.15374E-04 17888   0.606E-02    0.249E-01
DAV:  16    -0.470531307308E+03   -0.64235E-05   -0.40733E-05 16464   0.334E-02    0.161E-01
DAV:  17    -0.470531301565E+03    0.57431E-05   -0.12419E-05 12000   0.231E-02    0.114E-01
DAV:  18    -0.470531300612E+03    0.95258E-06   -0.35665E-06  8560   0.101E-02
   1 F= -.47053130E+03 E0= -.47052100E+03  d E =-.205961E-01
  in kB      42.54177    38.19073    38.62308     0.00000     0.00000    -0.00000
  external pressure =       39.79 kB  Pullay stress =        0.00 kB

Nb3Pt at 5 GPa, as DFT relaxed it:
Pm-3n; a 5.123, b 5.123, c 5.123, α 90.0, β 90.0, γ 90.0
Nb 6c 0.250 0.000 0.500
Pt 2a 0.000 0.000 0.000
Nb has 14 neighbours at 2.56–3.14 Å; Pt has 12 neighbours at 2.86 Å.

VASP's OSZICAR for Nb3Pt at 5 GPa, and the stress from its OUTCAR, to which the script adds a correction for the finite basis (the Pulay stress):
       N       E                     dE             d eps       ncg     rms          rms(c)
DAV:   1    -0.262647836185E+03   -0.26265E+03   -0.91234E+00  4176   0.154E+01    0.488E+01
DAV:   2    -0.262191544678E+03    0.45629E+00   -0.14256E+01  4480   0.146E+01    0.263E+01
DAV:   3    -0.261492290659E+03    0.69925E+00   -0.39519E+00  4800   0.119E+01    0.835E+00
DAV:   4    -0.261290784919E+03    0.20151E+00   -0.66999E-01  4160   0.380E+00    0.205E+00
DAV:   5    -0.261303879054E+03   -0.13094E-01   -0.41179E-02  4400   0.908E-01    0.328E+00
DAV:   6    -0.261304295659E+03   -0.41661E-03   -0.30090E-03  4688   0.217E-01    0.117E+00
DAV:   7    -0.261304405606E+03   -0.10995E-03   -0.20890E-03  4560   0.240E-01    0.203E+00
DAV:   8    -0.261304062571E+03    0.34303E-03   -0.90157E-04  4400   0.142E-01    0.629E-01
DAV:   9    -0.261304108974E+03   -0.46403E-04   -0.24397E-04  4400   0.544E-02    0.977E-02
DAV:  10    -0.261304120486E+03   -0.11512E-04   -0.13518E-05  3728   0.204E-02    0.352E-01
DAV:  11    -0.261304123371E+03   -0.28852E-05   -0.41253E-06  2768   0.100E-02    0.241E-01
DAV:  12    -0.261304106136E+03    0.17235E-04   -0.15596E-05  3120   0.189E-02    0.183E-02
DAV:  13    -0.261304104520E+03    0.16159E-05   -0.25540E-06  2304   0.696E-03
   1 F= -.26130410E+03 E0= -.26127765E+03  d E =-.529129E-01
  in kB      39.10641    39.10641    39.10641    -0.00000     0.00000     0.00000
  external pressure =       39.11 kB  Pullay stress =        0.00 kB

Sr5Pt4 at 5 GPa, as DFT relaxed it:
Pnma; a 7.605, b 15.007, c 7.879, α 90.0, β 90.0, γ 90.0
Sr 8d 0.165 0.122 0.172
Sr 8d 0.002 0.094 0.678
Sr 4c 0.328 0.250 0.509
Pt 8d 0.168 0.962 0.968
Pt 4c 0.957 0.250 0.396
Pt 4c 0.208 0.250 0.863
Sr has 13 to 17 neighbours at 2.90–4.19 Å; Pt has 9 neighbours at 2.69–3.42 Å.

VASP's OSZICAR for Sr5Pt4 at 5 GPa, and the stress from its OUTCAR, to which the script adds a correction for the finite basis (the Pulay stress):
       N       E                     dE             d eps       ncg     rms          rms(c)
DAV:   1    -0.123656220659E+04   -0.12366E+04   -0.12474E+01 10500   0.101E+01    0.858E+01
DAV:   2    -0.123640604464E+04    0.15616E+00   -0.90464E-01 11088   0.221E+00    0.418E+01
DAV:   3    -0.123640684631E+04   -0.80167E-03   -0.17553E-01 12024   0.112E+00    0.866E+00
DAV:   4    -0.123640888492E+04   -0.20386E-02   -0.14739E-02 12800   0.438E-01    0.187E+00
DAV:   5    -0.123640902517E+04   -0.14024E-03   -0.30952E-03 11120   0.175E-01    0.778E-01
DAV:   6    -0.123640908443E+04   -0.59267E-04   -0.61766E-04 12704   0.575E-02    0.467E-01
DAV:   7    -0.123640911576E+04   -0.31321E-04   -0.10135E-04 11120   0.332E-02    0.226E-01
DAV:   8    -0.123640914768E+04   -0.31920E-04   -0.39978E-05  9072   0.244E-02    0.758E-02
DAV:   9    -0.123640915959E+04   -0.11911E-04   -0.78734E-06  5816   0.664E-03    0.185E-02
DAV:  10    -0.123640916065E+04   -0.10663E-05   -0.11798E-06  5640   0.356E-03
   1 F= -.12364092E+04 E0= -.12363888E+04  d E =-.407737E-01
  in kB      46.31576    47.32357    46.32205     0.00000     0.00000     0.00000
  external pressure =       46.65 kB  Pullay stress =        0.00 kB
